# Charges and bonding: Zn4HI7, polymorph S1

Calculated with VASP (r²SCAN+rVV10, r²SCAN and HSE06).

The nominal charges in Zn4HI7 are Zn +2, H -1 and I -1.

Charges and bonding of Zn4HI7 in polymorph S1
Structure: S1 (P1), 24 atoms
Method: Bader basins of the density in r²SCAN with rVV10, by critic2

Bader charges (e) and basin volumes (Å³), as each element's mean (± is the change with lighter settings and to HSE06, and at least 0.01)
Zn: +0.80 ± 0.02, nominal charge +2, volume 15.6, sites from +0.79 to +0.81
H: -0.38 ± 0.01, nominal charge -1, volume 8.0
I: -0.40 ± 0.01, nominal charge -1, volume 46.2
Nominal charges are assumed with the formula, for every polymorph alike, and need not be this structure's oxidation states

Hirshfeld charges (e), as each element's mean
Zn +0.25, H -0.13, I -0.12

Least density on the line between neighbours (e/Å³), as a mean, with their mean distance and the ELF there
Zn–H: 0.61 at 1.64 Å, ELF 0.44
Zn–I: 0.37 at 2.63 Å, ELF 0.35

Range of the smooth density's electrostatic energy at the nuclei, among each element's sites (eV; not core levels: no exchange, correlation or one-centre terms)
Zn 0.16, H 0.00, I 0.03

Wall time and hardware
Rough PBE steps, only to start the orbitals (for the charges), in VASP at 600 eV, 24 atoms of S1 (P1), 20 k-points, 120 bands: 94 s on 60 CPU cores (Intel(R) Xeon(R) Processor)
r²SCAN+rVV10, self-consistent (for the charges), in VASP at 600 eV, 24 atoms of S1 (P1), 20 k-points, 120 bands: 301 s on 60 CPU cores (Intel(R) Xeon(R) Processor)
r²SCAN+rVV10, ELF of converged orbitals (for the charges), in VASP at 600 eV, 24 atoms of S1 (P1), 20 k-points, 120 bands: 11 s on 60 CPU cores (Intel(R) Xeon(R) Processor)
Rough PBE steps, only to start the orbitals (for the charges' error bars), in VASP at 500 eV, 24 atoms of S1 (P1), 5 k-points, 120 bands: 35 s on 60 CPU cores (Intel(R) Xeon(R) Processor)
r²SCAN, self-consistent (for the charges' error bars), in VASP at 500 eV, 24 atoms of S1 (P1), 5 k-points, 120 bands: 53 s on 60 CPU cores (Intel(R) Xeon(R) Processor)
HSE06, self-consistent from converged r²SCAN orbitals (for the charges' error bars), in VASP at 500 eV, 24 atoms of S1 (P1), 5 k-points, 120 bands: 569 s on 60 CPU cores (Intel(R) Xeon(R) Processor)
Bader basins in critic2, 24 atoms of S1 (P1), grid 72×72×750: 11.8 s with 16 CPU threads (Intel(R) Xeon(R) Processor)
Hirshfeld charges in critic2, 24 atoms of S1 (P1), grid 72×72×750: 14.1 s with 16 CPU threads (Intel(R) Xeon(R) Processor)
